# Phonons of MnO2 in DFT: Mn2NiHgO6

Calculated with VASP (r²SCAN+rVV10) and phonopy.

## The displacements

| Run | Atom | Displacement (Å) | Energy above the undisplaced cell (meV) | Restoring force over displacement (eV/Å²) | Electronic steps |
| --- | --- | --- | --- | --- | --- |
| 1 | Mn 1 | −0.0167 0.0000 −0.0110 | 5.39 | 25.660 | 23 |
| 2 | Mn 1 | 0.0000 −0.0168 −0.0108 | 5.33 | 25.408 | 24 |
| 3 | O 33 | −0.0167 0.0000 −0.0110 | 3.43 | 15.719 | 22 |
| 4 | O 33 | 0.0000 −0.0168 −0.0108 | 3.52 | 16.312 | 23 |
| 5 | O 33 | 0.0167 0.0000 0.0110 | 3.52 | 16.280 | 23 |
| 6 | O 33 | 0.0000 0.0168 0.0108 | 3.50 | 16.003 | 22 |
| 7 | Mn 1 | 0.0167 0.0000 0.0110 | 5.39 | 25.679 | 22 |
| 8 | Mn 1 | 0.0000 0.0168 0.0108 | 5.32 | 25.413 | 22 |

## The run that the report quotes

```
DAV:  16    -0.108102196399E+04    0.12970E-02   -0.57103E-03 32688   0.481E-01    0.681E-01
DAV:  17    -0.108101569703E+04    0.62670E-02   -0.12617E-02 32872   0.104E+00    0.932E-02
DAV:  18    -0.108101571844E+04   -0.21404E-04   -0.16645E-03 35192   0.153E-01    0.289E-02
DAV:  19    -0.108101570032E+04    0.18123E-04   -0.10473E-04 28608   0.470E-02    0.162E-02
DAV:  20    -0.108101567756E+04    0.22755E-04   -0.28848E-06 12776   0.291E-02    0.796E-03
DAV:  21    -0.108101564947E+04    0.28087E-04   -0.27097E-06 11720   0.142E-02    0.345E-03
DAV:  22    -0.108101565230E+04   -0.28316E-05   -0.24285E-06 10680   0.137E-02
   1 F= -.10810157E+04 E0= -.10810157E+04  d E =-.170503E-32  mag=    95.9999
```

```
  FREE ENERGIE OF THE ION-ELECTRON SYSTEM (eV)
  ---------------------------------------------------
  free  energy   TOTEN  =     -1081.01565230 eV

  energy  without entropy=    -1081.01565230  energy(sigma->0) =    -1081.01565230
 POSITION                                       TOTAL-FORCE (eV/Angst)
 -----------------------------------------------------------------------------------
     -5.24058     -8.10160    -10.00173        -0.009774      0.005613     -0.003125
      3.40143     -8.10160    -12.85936        -0.003601      0.002132     -0.000680
      3.40143     -8.10160    -10.00173        -0.002061      0.002207      0.000682
     -5.24058     -8.10160    -12.85936        -0.006629      0.007056      0.002384
     -0.91957     -8.10160    -10.00173        -0.007495      0.006879     -0.013730
     -0.91957     -8.10160     -7.14409        -0.022474      0.040508      0.036331
     -0.91957     -8.10160    -15.71700        -0.055131      0.059102      0.077274
     -0.91957     -8.10160    -12.85936        -0.002865      0.002238     -0.006582
     -5.24058     -3.65493    -10.00173        -0.001829     -0.001942     -0.002035
     -5.24058     -3.65493     -7.14409         0.007108     -0.010946      0.002649
      3.40143     -3.65493    -10.00173        -0.005558      0.002042      0.003358
      3.40143     -3.65493     -7.14409        -0.003330     -0.000315     -0.001509
     -0.91957     -3.65493    -10.00173         0.002362     -0.007214      0.004174
     -0.91957     -3.65493     -7.14409        -0.000156     -0.001448      0.002263
     -0.91957     -3.65493     -4.28645        -0.000200     -0.002995     -0.002432
     -0.91957     -3.65493    -12.85936         0.001418     -0.008965     -0.004396
     -5.56193     -5.87827    -11.43054        -0.007838     -0.009471      0.001123
     -5.56193     -5.87827     -8.57291        -0.005949     -0.008132     -0.008485
      3.08008     -5.87827    -11.43054         0.000694     -0.001359     -0.001911
      3.08008     -5.87827     -8.57291        -0.005144     -0.007601      0.014312
     -1.24093     -5.87827    -11.43054        -0.000492     -0.002018     -0.002251
     -1.24093     -5.87827     -8.57291         0.001685      0.001114      0.000817
     -1.24093     -5.87827     -5.71527         0.005041     -0.006192      0.007887
     -1.24093     -5.87827    -14.28818         0.000724     -0.006993     -0.006962
      3.08008     -1.43159     -5.71527         0.001368      0.001090     -0.002369
     -5.56193     -1.43159     -8.57291         0.009487      0.000453     -0.006986
     -5.56193     -1.43159     -5.71527         0.006502      0.000850      0.007376
      3.08008     -1.43159     -8.57291         0.001597      0.000832      0.001381
     -1.24093     -1.43159    -11.43054         0.023253      0.047818      0.033411
     -1.24093     -1.43159     -8.57291         0.009563      0.012600      0.001554
     -1.24093     -1.43159     -5.71527         0.003974      0.002053     -0.001008
     -1.24093     -1.43159     -2.85764        -0.003551     -0.001275     -0.007386
      1.24093     -7.46177     -5.71527         0.025305      0.052655      0.033503
      1.24093     -7.46177    -14.28818        -0.007430     -0.002052     -0.007638
      1.24093     -7.46177    -11.43054         0.000205      0.001372     -0.001075
      1.24093     -7.46177     -8.57291         0.005743      0.011858      0.001401
     -3.08008     -7.46177    -11.43054        -0.002170      0.000706     -0.002446
     -3.08008     -7.46177     -8.57291        -0.002006      0.000133      0.001137
      5.56193     -7.46177    -11.43054         0.002902      0.000171      0.007315
      5.56193     -7.46177     -8.57291         0.005877     -0.000108     -0.007393
      1.24093     -3.01509     -5.71527        -0.004114     -0.002721     -0.002583
      1.24093     -3.01509     -2.85764        -0.003017     -0.007637     -0.007089
      1.24093     -3.01509    -11.43054         0.001174     -0.006638      0.007575
      1.24093     -3.01509     -8.57291        -0.002138      0.000507      0.000783
      5.56193     -3.01509     -5.71527        -0.011606     -0.010274      0.000966
     -3.08008     -3.01509     -8.57291        -0.008670     -0.008012      0.014089
     -3.08008     -3.01509     -5.71527        -0.002880     -0.001863     -0.002190
      5.56193     -3.01509     -8.57291        -0.009564     -0.008745     -0.008856
      0.91957     -5.23843     -4.28645         0.005184     -0.009744     -0.004644
      0.91957     -5.23843    -12.85936         0.003480     -0.003666     -0.002714
      0.91957     -5.23843    -10.00173         0.003501     -0.002230      0.002178
      0.91957     -5.23843     -7.14409         0.006129     -0.008013      0.003932
     -3.40143     -5.23843    -10.00173         0.000556     -0.001134     -0.001987
     -3.40143     -5.23843     -7.14409        -0.001670      0.001212      0.003237
      5.24058     -5.23843    -10.00173         0.011060     -0.011891      0.002432
      5.24058     -5.23843     -7.14409         0.002017     -0.002666     -0.002019
      0.91957     -0.79175     -4.28645         0.000808      0.001499     -0.006732
      0.91957     -0.79175     -1.42882        -0.044200      0.053135      0.066830
      0.91957     -0.79175    -10.00173        -0.019885      0.040432      0.034749
      0.91957     -0.79175     -7.14409        -0.003707      0.005982     -0.014206
      5.24058     -0.79175     -4.28645        -0.002496      0.006226      0.002138
     -3.40143     -0.79175     -7.14409         0.001807      0.001314      0.000410
     -3.40143     -0.79175     -4.28645         0.000191      0.001403     -0.000671
      5.24058     -0.79175     -7.14409        -0.005913      0.004927     -0.003438
      0.00000     -8.87653     -5.70446         0.022750     -0.372525     -0.360465
      0.00000      0.00000     -8.57291         0.033259     -0.043592      0.075784
      0.00000      0.00000     -5.71527        -0.004413     -0.000367      0.015814
      0.00000      0.00000     -2.85764         0.032715     -0.042501      0.074387
     -4.32100      0.00000     -5.71527         0.000814     -0.007029      0.000059
     -4.32100      0.00000     -2.85764         0.006300     -0.004991      0.006753
      4.32100      0.00000     -5.71527         0.001238     -0.006682      0.000029
      4.32100      0.00000     -2.85764        -0.007800     -0.012748     -0.005551
      0.00000     -4.44668     -5.71527         0.000920      0.013221      0.000852
      0.00000     -4.44668     -2.85764         0.002377      0.016188      0.010515
      0.00000     -4.44668    -11.43054         0.000519      0.012709      0.000897
      0.00000     -4.44668     -8.57291        -0.005465      0.002568     -0.010747
      4.32100     -4.44668     -5.71527         0.010929      0.012376      0.005632
     -4.32100     -4.44668     -8.57291         0.006614      0.012265      0.005690
     -4.32100     -4.44668     -5.71527        -0.003991      0.005743     -0.016407
      4.32100     -4.44668     -8.57291         0.007231      0.012386      0.005962
     -6.48151     -6.67002    -10.00173         0.031977      0.031496      0.039399
      2.16050     -6.67002    -12.85936         0.001986      0.003587      0.008935
      2.16050     -6.67002    -10.00173        -0.006687     -0.003696     -0.000955
      2.16050     -6.67002     -7.14409         0.020587      0.016461     -0.057945
     -2.16050     -6.67002    -10.00173         0.004827     -0.002894     -0.001523
     -2.16050     -6.67002     -7.14409         0.006386     -0.008119     -0.021310
      6.48151     -6.67002    -10.00173        -0.047263      0.054899      0.002921
     -2.16050     -6.67002    -12.85936        -0.001211      0.003761      0.009746
      2.16050     -2.22334     -4.28645        -0.001356      0.003176      0.009546
     -6.48151     -2.22334     -7.14409        -0.046282      0.054196      0.002266
      2.16050     -2.22334    -10.00173         0.006436     -0.007263     -0.020724
      2.16050     -2.22334     -7.14409         0.004505     -0.003089     -0.001596
     -2.16050     -2.22334    -10.00173         0.020437      0.015951     -0.057376
     -2.16050     -2.22334     -7.14409        -0.006460     -0.003548     -0.001082
     -2.16050     -2.22334     -4.28645         0.001780      0.003553      0.009369
      6.48151     -2.22334     -7.14409         0.031167      0.030649      0.039001
 -----------------------------------------------------------------------------------
    total drift:                                0.000233      0.002070      0.002509
```

## Frequencies at the wave vectors that the supercell holds, in THz

(0.000, 0.500, 0.500): 4.75 4.75 5.28 5.28 8.52 8.52 9.19 9.19 12.01 12.01 16.54 16.54 16.85 16.85 18.70 18.70 23.09 23.09

(0.250, −0.250, −0.250): 5.14 5.84 6.66 7.98 8.75 9.42 10.03 10.22 11.31 12.03 15.79 16.58 17.60 17.85 18.11 19.84 21.71 22.93

(0.000, 0.500, 0.000): 5.37 5.37 5.51 5.51 8.55 8.55 9.77 9.77 12.02 12.02 15.89 15.89 17.05 17.05 19.81 19.81 23.66 23.66

(0.000, 0.000, 0.500): 5.45 5.45 5.99 5.99 8.44 8.44 9.77 9.77 12.08 12.08 15.89 15.89 17.05 17.05 19.85 19.85 23.62 23.62

(0.500, 0.500, 0.500): 6.11 6.11 8.45 8.45 8.54 8.54 9.25 9.25 13.90 13.90 16.54 16.54 17.37 17.37 17.49 17.49 22.18 22.18

(0.500, 0.000, 0.500): 6.61 6.61 7.44 7.44 8.47 8.47 9.26 9.26 13.89 13.89 16.95 16.95 17.24 17.24 19.58 19.58 20.36 20.36

(0.500, 0.500, 0.000): 6.78 6.78 7.56 7.56 8.64 8.64 9.24 9.24 13.90 13.90 17.05 17.05 17.34 17.34 19.56 19.56 20.12 20.12

(0.500, 0.000, 0.000): 7.29 7.29 8.38 8.38 9.06 9.06 9.54 9.54 13.65 13.65 15.55 15.55 17.34 17.34 18.40 18.40 22.03 22.03

Further known sources of error: the phonons' missing dipole–dipole term.
